# Thermodynamic integration for S18: KRbNb3TlO9

Its self-consistent runs, the preliminary ones and those for corrections included. Energies and band edges depend on the cutoff and k-points, and different programs and functionals share no zero
| Program | Functional | Cutoff (eV) | Cell | Å³/atom | k-points | Energy (eV) | Pressure (GPa) | Largest force (eV/Å) |
| --- | --- | --- | --- | --- | --- | --- | --- | --- |
| VASP | r2scan+rvv10 | 600 | Rb2K2Tl2Nb6O18 | 13.345 | 9 | −491.82652 | −0.002 | 0.0874 |
| VASP | r2scan+rvv10 | 600 | Rb4K4Tl4Nb12O36 | 15.880 | 3 | −977.79159 | −0.988 | 4.9518 |
| VASP | r2scan+rvv10 | 600 | Rb2K2Tl2Nb6O18 | 16.042 | 5 | −485.20350 | 5.498 | 6.6570 |
| VASP | r2scan+rvv10 | 600 | Rb4K4Tl4Nb12O36 | 20.425 | 3 | −955.60823 | 0.498 | 7.3123 |
| VASP | r2scan+rvv10 | 600 | Rb2K2Tl2Nb6O18 | 17.882 | 5 | −480.27134 | −2.902 | 8.3132 |
| VASP | r2scan+rvv10 | 600 | Rb4K4Tl4Nb12O36 | 17.485 | 3 | −961.96360 | −2.973 | 6.6619 |
| VASP | r2scan+rvv10 | 600 | Rb2K2Tl2Nb6O18 | 18.513 | 5 | −479.05616 | −1.614 | 5.8446 |
| VASP | r2scan+rvv10 | 600 | Rb4K4Tl4Nb12O36 | 17.357 | 3 | −968.10121 | −1.213 | 5.6298 |
| VASP | r2scan+rvv10 | 600 | Rb2K2Tl2Nb6O18 | 17.511 | 5 | −486.00595 | 0.058 | 5.4738 |
| VASP | r2scan+rvv10 | 600 | Rb4K4Tl4Nb12O36 | 17.974 | 3 | −963.58408 | −0.346 | 5.7602 |
| VASP | r2scan+rvv10 | 600 | Rb2K2Tl2Nb6O18 | 18.077 | 5 | −481.24442 | 2.632 | 5.7634 |
| VASP | r2scan+rvv10 | 600 | Rb4K4Tl4Nb12O36 | 18.527 | 3 | −965.49335 | −2.396 | 6.6313 |
| VASP | r2scan+rvv10 | 600 | Rb2K2Tl2Nb6O18 | 19.747 | 5 | −478.89843 | −7.363 | 4.0034 |
| VASP | r2scan+rvv10 | 600 | Rb4K4Tl4Nb12O36 | 15.826 | 3 | −976.11763 | −0.526 | 5.9080 |
